# A search for the first reaction for S1: Sc3Si2As3F32

Its self-consistent runs, the preliminary ones and those for corrections included. Energies and band edges depend on the cutoff and k-points, and different programs and functionals share no zero
| Program | Functional | Cutoff (eV) | Cell | Å³/atom | k-points | Energy (eV) | Pressure (GPa) | Largest force (eV/Å) |
| --- | --- | --- | --- | --- | --- | --- | --- | --- |
| VASP | r2scan+rvv10 (spin) | 500 | As2F10 | 16.792 | 6 | −83.16426 |  | 0.0935 |
| VASP | r2scan+rvv10 | 600 | As2F10 | 13.694 | 6 | −83.36830 | 0.093 | 0.0304 |
| VASP | r2scan+rvv10 | 600 | As2F10 | 13.747 | 6 | −83.36720 | 0.001 | 0.0023 |
| VASP | r2scan+rvv10 | 600 | As2F10 | 13.747 | 18 | −83.36699 | −0.058 | 0.0023 |
| VASP | r2scan+rvv10 (spin) | 500 | Sc2F6 | 16.344 | 10 | −78.19712 |  | 0.0043 |
| VASP | r2scan+rvv10 | 600 | Sc2F6 | 14.097 | 6 | −78.24204 | 0.224 | 0.0119 |
| VASP | r2scan+rvv10 | 600 | Sc2F6 | 14.116 | 6 | −78.24326 | −0.004 | 0.0006 |
| VASP | r2scan+rvv10 | 600 | Sc2F6 | 14.116 | 32 | −78.24272 | 0.027 | 0.0007 |
| VASP | r2scan+rvv10 (spin) | 500 | Si1F4 | 17.475 | 8 | −36.79528 |  | 0.0254 |
| VASP | r2scan+rvv10 | 600 | Si1F4 | 14.416 | 7 | −36.85606 | 0.001 | 0.0049 |
| VASP | r2scan+rvv10 | 600 | Si1F4 | 14.459 | 8 | −36.85616 | −0.000 | 0.0004 |
| VASP | r2scan+rvv10 | 600 | Si1F4 | 14.459 | 20 | −36.85610 | −0.087 | 0.0003 |
| VASP | r2scan+rvv10 (spin) | 500 | O4F2 | 14.758 | 31 | −28.83843 |  | 0.2296 |
| VASP | r2scan+rvv10 | 600 | O4F2 | 12.356 | 26 | −28.93043 | −0.020 | 0.0296 |
| VASP | r2scan+rvv10 | 600 | O4F2 | 12.370 | 31 | −28.93084 | 0.004 | 0.0204 |
| VASP | r2scan+rvv10 | 600 | O4F2 | 12.370 | 158 | −28.93088 | −0.057 | 0.0202 |
| VASP | r2scan+rvv10 (spin) | 500 | As4O4F12 | 13.235 | 14 | −153.60850 |  | 0.1519 |
| VASP | r2scan+rvv10 | 600 | As4O4F12 | 12.849 | 7 | −153.57859 | −0.027 | 0.0063 |
| VASP | r2scan+rvv10 | 600 | As4O4F12 | 12.849 | 46 | −153.57582 | −0.047 | 0.0093 |
